# Powder patterns and thermal motion: Cs8Sr2Mn2HgPb3Br24, polymorph S446

DFT here is VASP in r²SCAN+rVV10.

The nominal charges in Cs8Sr2Mn2HgPb3Br24 are Cs +1, Sr +2, Mn +2, Hg +2, Pb +2 and Br -1.

Conventional cell of polymorph S446 at 300 K, from DFT's static cell and the learned potential's expansion by zero-point and thermal motion together
| Space group | a (Å) | b | c | α (°) | β | γ |
| --- | --- | --- | --- | --- | --- | --- |
| P1 | 11.301 | 11.445 | 14.025 | 113.8 | 114.0 | 90.8 |

Its highest X-ray peaks from 2θ = 3.1° to 70°, simulated for a wavelength of 1.5406 Å and lines 0.12° wide, each given by the reflection that adds the most at its top
| h k l | d (Å) | 2θ (°) | Peak's height (highest = 100) |
| --- | --- | --- | --- |
| 0 2 −3 | 4.052 | 21.92 | 87 |
| 2 2 −2 | 3.993 | 22.25 | 39 |
| 2 2 −4 | 3.290 | 27.08 | 24 |
| 0 0 4 | 2.864 | 31.20 | 100 |
| 4 0 −2 | 2.825 | 31.65 | 50 |
| 4 0 −6 | 2.022 | 44.78 | 37 |

Mean square displacements in S446 at 300 K, in the learned potential (Å²)
| Mn | Br | Sr | Cs | Hg | Pb |
| --- | --- | --- | --- | --- | --- |
| 0.0326 | 0.0576 | 0.0248 | 0.0601 | 0.0400 | 0.0259 |

Limits and warnings
Texture, absorption, anomalous scattering and diffuse scattering are left out.
The peaks' angles have no error bar, since the learned potential's relaxed structure is too far from DFT's for their lines to be compared.
The neutron pattern is the nuclei's alone, with no magnetic lines.
Neutrons are strongly absorbed by natural Hg, and that absorption is left out.
For these phonons DFT's structure of S446 was relaxed afresh in the learned potential, which changed it by −1.0% in volume and up to 0.31 Å in an atom's place. Only the thermal motion and expansion come from the result, which can differ from the search's structure too.
With the force constants interpolated between the supercell's own wave vectors, S446 has imaginary modes down to 0.21i THz, which are left out of any sum that meets them. At q = (7/17, −7/17, 4/17) in the conventional cell's reciprocal axes, interpolation gives 0.21i THz, and a supercell that holds that wave vector gives 0.21i THz. So the potential has a weak instability there, and values that hang on the lowest modes are unsure.
In S446 50% of the rms force at 300 K isn't harmonic, so its values at that temperature and above are rough.
For Cs in S446 42% of the rms force isn't harmonic at 100 K, so that element's motion is rough from there.
No separate long-range electric term is added to the phonons, so the splitting of longitudinal from transverse optical modes is missing at Γ and rough near it.
Fluorescence from Mn would raise the background at this wavelength (copper Kα₁).


The expansion behind the warm cell proved to hang on the size of the strains used to find it, so that cell and its lines' angles
  are rough.